# The study of a defect in HSE06 for F1-1: Ba12Mg7Be2As6Cl24

Its self-consistent runs, the preliminary ones and those for corrections included. Energies and band edges depend on the cutoff and k-points, and different programs and functionals share no zero. A gap that is reported also takes in k-points off these meshes
| Program | Functional | Cutoff (eV) | Cell | Å³/atom | k-points | Energy (eV) | Band edges on its mesh (eV) | Pressure (GPa) | Largest force (eV/Å) |
| --- | --- | --- | --- | --- | --- | --- | --- | --- | --- |
| Our DFT code | r2scan+rvv10 | 500 | Ba12Mg7Be2As6Cl24 | 28.406 | 6 | −140497.12375 | 5.6374 7.7148 | 0.040 | 0.0304 |
| Our DFT code | r2scan+rvv10 | 500 | Ba12Mg7Be2As6Cl24 | 28.422 | 6 | −140497.12495 | 5.6303 7.7082 | 0.000 | 0.0018 |
| Our DFT code | r2scan+rvv10 | 500 | Ba12Mg7Be2As6Cl24 | 28.422 | 18 | −140497.12853 | 5.6301 7.7079 | 0.001 | 0.0043 |
| Our DFT code | r2scan (the frozen core as stored) | 500 | Ba12Mg7Be2As6Cl24 | 28.422 | 6 | −140549.49560 | 5.6553 7.7602 | 0.677 | 0.0513 |
| Our DFT code | r2scan (the frozen core as stored) | 500 | Ba12Mg7Be2As6Cl24 | 28.422 | 18 | −140549.49907 | 5.6551 7.7599 | 0.677 | 0.0514 |
| Our DFT code | r2scan (the frozen core as stored) | 500 | Ba12Mg7Be2As6Cl24 | 28.422 | 18 | −140549.49907 | 5.6551 7.7599 |  |  |
| Our DFT code | hse06 (the frozen core as stored) | 500 | Ba12Mg7Be2As6Cl24 | 28.422 | 3 | −140276.94843 | 5.3815 7.8144 |  |  |
| Our DFT code | r2scan (the frozen core as stored) | 500 | Ba12Mg7Be2As6Cl24 | 28.422 | 10 | −140549.49892 | 5.6551 7.7601 | 0.677 | 0.0515 |
| VASP | r2scan | 330 | Ba12Mg7Be2As6Cl24 | 28.422 | 10 | −699.06289 |  | 1.004 | 0.0722 |
| VASP | r2scan+rvv10 | 330 | Ba12Mg7Be2As6Cl24 | 28.422 | 10 | −689.76642 |  | 0.405 | 0.0583 |
| Our DFT code | r2scan | 500 | Ba12Mg7Be2As6Cl24 | 28.422 | 6 | −140549.51369 | 5.6576 7.7629 | 0.688 | 0.0474 |
| Our DFT code | r2scan | 500 | Ba12Mg7Be2As6Cl24 | 28.422 | 18 | −140549.51715 | 5.6574 7.7627 | 0.688 | 0.0476 |
| Our DFT code | r2scan | 500 | Ba12Mg7Be2As6Cl24 | 28.422 | 6 | −140549.51369 | 5.6576 7.7629 |  |  |
| Our DFT code | r2scan | 500 | Ba12Mg7Be2As6Cl24 | 28.422 | 7 | −140549.51706 | 5.6574 7.8111 |  |  |

Its other runs
| Program | Run | Functional | Cutoff or basis | Atoms | k-mesh | Charge | Energy (eV) | Levels round the gap (eV) |
| --- | --- | --- | --- | --- | --- | --- | --- | --- |
| VASP | supercell | pbesol | 300 eV | 102 | one point |  | −440.91931 | 1.971 2.205 4.208 4.254 |
| VASP | supercell | pbesol | 300 eV | 101 | one point | -2 | −431.29965 | 2.317 2.417 4.217 4.389 |
| VASP | supercell | pbesol | 300 eV | 101 | one point | -2 | −430.92825 | 2.281 2.465 4.233 4.309 |
| VASP | supercell | pbesol | 300 eV | 101 | one point | -2 | −431.66662 | 2.327 2.437 4.283 4.327 |
| VASP | supercell | pbesol | 300 eV | 101 | one point | -2 | −431.45893 | 2.098 2.268 4.254 4.317 |
| VASP | supercell | pbesol | 300 eV | 101 | one point | -2 | −431.75463 | 2.171 2.387 4.268 4.333 |
| VASP | supercell | pbesol | 300 eV | 101 | one point | -2 | −431.75759 | 2.170 2.391 4.266 4.332 |
| VASP | supercell | pbesol | 300 eV | 101 | one point | -2 | −431.75815 | 2.162 2.384 4.268 4.325 |
| VASP | supercell | pbesol | 300 eV | 101 | one point |  | −437.07995 | 1.976 2.145 3.454 4.146 |
| VASP | supercell | pbesol | 300 eV | 101 | one point |  | −437.07783 | 1.979 2.147 3.448 4.148 |
| VASP | supercell | pbesol | 300 eV | 101 | one point | -2 | −431.75863 | 2.171 2.387 4.270 4.332 |
| VASP | supercell | pbesol | 300 eV | 101 | one point | -1 | −434.19776 | 2.081 2.292 4.223 4.261; 1.986 2.156 2.529 4.232 |
| VASP | supercell | pbesol | 300 eV | 101 | one point | -1 | −434.17352 | 2.175 2.493 4.258 4.301; 2.042 2.209 2.838 4.267 |
| VASP | supercell | pbesol | 300 eV | 101 | one point | -1 | −434.19794 | 2.069 2.281 4.215 4.252; 1.975 2.143 2.520 4.223 |
| VASP | supercell | r2scan+rvv10 | 330 eV | 102 | one point |  | −1379.63274 | 1.815 2.086 4.442 4.510 |
| VASP | supercell | r2scan+rvv10 | 330 eV | 101 | one point | -2 | −1367.93026 | 2.076 2.338 4.543 4.620 |
| VASP | supercell | r2scan+rvv10 | 330 eV | 101 | one point |  | −1373.11863 | 1.877 2.067 3.484 4.356 |
| VASP | supercell | r2scan+rvv10 | 330 eV | 101 | one point | -1 | −1370.38369 | 2.036 2.311 4.492 4.563; 1.949 2.125 2.939 4.496 |
| VASP | supercell distorted for a carrier | pbesol | 300 eV | 101 | one point | -2 | −431.38552 | 2.345 3.086 4.376 4.496 |
| VASP | supercell distorted for a carrier | pbesol | 300 eV | 101 | one point | -2 | −431.37323 | 2.343 3.098 4.372 4.497 |
| VASP | supercell distorted for a carrier | pbesol | 300 eV | 101 | one point | -2 | −431.38908 | 2.341 3.082 4.372 4.495 |
| VASP | supercell distorted for a carrier | pbesol | 300 eV | 101 | one point | -2 | −431.36592 | 2.352 3.104 4.380 4.509 |
| VASP | supercell distorted for a carrier | r2scan+rvv10 | 330 eV | 101 | one point | -2 | −1367.53463 | 2.326 3.074 4.670 4.796 |
| VASP | supercell | pbesol | 300 eV | 101 | one point | -2 | −431.75745 | 2.160 2.380 4.258 4.314 |
| VASP | supercell | pbesol | 300 eV | 102 | one point |  | −440.84239 | 2.014 2.244 4.192 4.247 |
| VASP | supercell | hse06 | 330 eV | 101 | one point |  | −478.02089 | 1.608 1.802 3.692 4.469 |
| VASP | supercell | hse06 | 330 eV | 101 | one point | -1 | −475.16572 | 1.758 2.045 4.599 4.669; 1.683 1.868 3.067 4.606 |
| VASP | supercell | hse06 | 330 eV | 102 | one point |  | −481.87996 | 1.541 1.827 4.554 4.618 |
| VASP | supercell | hse06 | 330 eV | 101 | one point | -2 | −472.80181 | 1.809 2.079 4.662 4.738 |
| VASP | supercell | hse06 | 330 eV | 101 | one point | -1 | −475.16683 | 1.656 1.904 4.597 4.652; 1.651 1.831 2.739 4.603 |
